# Thermal expansion and heat capacity: Ca2Hf3Se8S24, polymorph S6

The nominal charges in Ca2Hf3Se8S24 are Ca +2, Hf +4, Se +4 and S -2.

Thermal expansion and heat capacity of polymorph S6, from harmonic phonons in the learned potential
| At 300 K | Value | Error bar | The bar covers |
| --- | --- | --- | --- |
| Volume expansion, first order (10⁻⁶/K) | 67.6 | ±9.1 | supercell, mesh and strain; the two theories |
| Volume expansion, quasi-harmonic over volume (10⁻⁶/K) | 76.7 | ±9.2 | the two theories; the fit's range |
| Grüneisen parameter, αBV/Cv | 0.78 | ±0.11 | supercell, mesh and strain; the two theories |
| Cp (J/(K mol of atoms)) | 22.72 | ±0.10 | supercell, mesh and strain; the expansion's bar |
| Vibrational entropy (J/(K mol of atoms)) | 32.78 | ±0.01 | supercell, mesh and strain |
| Static bulk modulus (GPa) | 17.2 | ±0.1 | supercell, mesh and strain |
| Bulk modulus, quasi-harmonic over volume (GPa) | 14.6 | ±0.2 | the fit's range |
| Cp (J/(g K)) | 0.417 | ±0.002 | supercell, mesh and strain; the expansion's bar |
| Debye temperature of the hot limit, from the mean square frequency (K) | 469 | not calculated | nothing |

Linear expansion of S6 at 300 K, to first order (10⁻⁶/K)
| Run | Along a | Along b | Along c | Least principal value | Middle | Greatest |
| --- | --- | --- | --- | --- | --- | --- |
| Main | 4.2 | 18.3 | 36.2 | 1.3 | 25.6 | 40.7 |
| Repeated with other settings | 4.1 | 17.8 | 36.5 | 1.1 | 25.7 | 41.1 |

Against temperature
| T (K) | Volume expansion, first order (10⁻⁶/K) | Volume expansion, quasi-harmonic over volume (10⁻⁶/K) | Cp, first order (J/(g K)) | Bulk modulus, quasi-harmonic over volume (GPa) |
| --- | --- | --- | --- | --- |
| 100 | 55.4 | 58.6 | 0.251 | 16.2 |
| 200 | 65.0 | 71.0 | 0.370 | 15.4 |
| 300 | 67.6 | 76.7 | 0.417 | 14.6 |
| 400 | 68.7 | 81.0 | 0.439 | 13.8 |
| 600 | 69.5 | 89.2 | 0.459 | 12.2 |

Sources of the error bar on the first-order volume expansion of S6, added in quadrature
| Source | Arithmetic | Change (10⁻⁶/K) |
| --- | --- | --- |
| supercell, mesh and strain | 67.86 − 67.63 | 0.23 |
| the two theories | 76.69 − 67.63 | 9.06 |

Limits and warnings
No bar covers anharmonicity beyond the quasi-harmonic level or the functional's error.
For Se in S6 47% of the rms force isn't harmonic at 600 K, so that element's motion is rough from there.
No separate long-range electric term is added to the phonons, so the splitting of longitudinal from transverse optical modes is missing at Γ and rough near it.
Values above room temperature assume that the phase survives.

Wall time and hardware
The relaxation and the phonons at rest, under strain and at each volume, with their tests, in the learned potential, for S6 (37 atoms in the cell): 112 s on one H100 and 20 CPU cores, both shared with up to five other calculations.
